# Local structure and the atoms' vibrations: NaCr3Cl8O, polymorph S29

The nominal charges in NaCr3Cl8O are Na +1, Cr +3, Cl -1 and O -2.

Local structure and the atoms' vibrations of polymorph S29: near contacts, from the learned potential's harmonic phonons
| Pair | Contacts in the primitive cell | Mean length (Å) | Static variance (Å²) | Thermal σ² at 20 K (Å²) | At 300 K | Range of lengths (Å) | Range of σ² at 300 K |
| --- | --- | --- | --- | --- | --- | --- | --- |
| Na–O | 2 | 2.221 | 0.0000 | 0.0049 | 0.0083 | 2.220 to 2.222 | 0.0082 to 0.0083 |
| Cl–O from 2.83 Å | 2 | 2.833 | 0.0000 | 0.0038 | 0.0060 | 2.831 to 2.835 | 0.0059 to 0.0060 |
| Cl–O from 3.10 Å | 12 | 3.146 | 0.0021 | 0.0052 | 0.0112 | 3.100 to 3.235 | 0.0110 to 0.0116 |
| Cr–O | 4 | 1.848 | 0.0000 | 0.0023 | 0.0026 | 1.845 to 1.851 | 0.0026 to 0.0027 |
| Na–Cl from 2.82 Å | 10 | 2.904 | 0.0031 | 0.0086 | 0.0315 | 2.820 to 2.988 | 0.0180 to 0.0413 |
| Na–Cl from 3.32 Å | 4 | 3.462 | 0.0121 | 0.0120 | 0.0566 | 3.324 to 3.578 | 0.0523 to 0.0622 |
| Cr–Cl | 32 | 2.366 | 0.0015 | 0.0027 | 0.0047 | 2.314 to 2.467 | 0.0038 to 0.0064 |

The atoms' vibrations in S29, where β is the reduced partition function ratio for a nominal isotope one unit heavier than the element's mean mass
| Element | Kinetic energy at 300 K (meV) | Mean force constant (N/m) | 1000 ln β per mass unit at 300 K | At 600 K |
| --- | --- | --- | --- | --- |
| O | 54.38 | 222 | 35.50 | 9.66 |
| Na | 40.59 | 34 | 2.92 | 0.74 |
| Cl | 42.34 | 103 | 3.78 | 0.97 |
| Cr | 44.73 | 259 | 4.34 | 1.13 |

Limits and warnings
The motion is harmonic, so the peaks are symmetric. These values have no error bar of their own.
The potential has no spins, so magnetic order, its heat capacity and its coupling to the lattice are left out.
For Na in S29 60% of the rms force isn't harmonic at 600 K, so that element's motion is rough from there.
No separate long-range electric term is added to the phonons, so the splitting of longitudinal from transverse optical modes is missing at Γ and rough near it.
A shell ends at the widest gap in its distances that begins within 1.35 times the shortest. For loose contacts a small change of structure can move that end far, so their counts and means can't be compared between polymorphs. The Cl–O contacts stop at 3.235 Å, and the next is at 3.929 Å.

Wall time and hardware
The phonons, the pair distributions and the neutron spectra together, in the learned potential, for S29 (26 atoms in the cell): 9 s on one H100 and 20 CPU cores, both shared with up to five other calculations.
